# A shear to the peak of the stress for F1-1: ScTl8FeBr12Cl2

Its self-consistent runs, the preliminary ones and those for corrections included. Energies and band edges depend on the cutoff and k-points, and different programs and functionals share no zero. A gap that is reported also takes in k-points off these meshes
| Program | Functional | Cutoff (eV) | Cell | Å³/atom | k-points | Energy (eV) | Band edges on its mesh (eV) | Pressure (GPa) | Largest force (eV/Å) |
| --- | --- | --- | --- | --- | --- | --- | --- | --- | --- |
| Our DFT code | r2scan+rvv10 (spin) | 500 | Tl16Fe2Sc2Br24Cl4 | 31.251 | 6 | −267916.82874 | 3.7998 4.8553 | −0.100 | 0.0304 |
| Our DFT code | r2scan+rvv10 (spin) | 500 | Tl16Fe2Sc2Br24Cl4 | 31.041 | 6 | −267916.84391 | 3.8749 4.9393 | −0.001 | 0.0034 |
| Our DFT code | r2scan+rvv10 (spin) | 500 | Tl16Fe2Sc2Br24Cl4 | 31.041 | 19 | −267916.84384 | 3.8845 4.9394 | −0.001 | 0.0036 |
| Our DFT code | r2scan+rvv10 (spin) | 500 | Tl16Fe2Sc2Br24Cl4 | 31.041 | 7 | −267916.83985 | 3.8463 4.9397 | 0.017 | 0.0008 |
| Our DFT code | r2scan+rvv10 (spin) | 500 | Tl16Fe2Sc2Br24Cl4 | 31.352 | 7 | −267916.82910 | 3.7223 4.8365 | −0.153 | 0.0012 |
| Our DFT code | r2scan+rvv10 (spin) | 500 | Tl16Fe2Sc2Br24Cl4 | 31.352 | 7 | −267916.82463 | 3.7273 4.8381 | −0.198 | 0.0016 |
| Our DFT code | r2scan+rvv10 (spin) | 500 | Tl16Fe2Sc2Br24Cl4 | 31.352 | 7 | −267916.82718 | 3.7185 4.8341 | −0.197 | 0.0014 |
| Our DFT code | r2scan+rvv10 (spin) | 500 | Tl16Fe2Sc2Br24Cl4 | 31.065 | 7 | −267916.83998 | 3.8360 4.9313 | −0.001 | 0.0016 |
| Our DFT code | r2scan+rvv10 (spin) | 500 | Tl16Fe2Sc2Br24Cl4 | 31.137 | 7 | −267916.78562 | 3.8197 4.9108 | 0.002 | 0.0022 |
| Our DFT code | r2scan+rvv10 (spin) | 500 | Tl16Fe2Sc2Br24Cl4 | 31.137 | 7 | −267916.78559 | 3.8192 4.9107 | 0.000 | 0.0020 |
| Our DFT code | r2scan+rvv10 (spin) | 500 | Tl16Fe2Sc2Br24Cl4 | 31.231 | 7 | −267916.62420 | 3.8098 4.8922 | 0.006 | 0.0026 |
| Our DFT code | r2scan+rvv10 (spin) | 500 | Tl16Fe2Sc2Br24Cl4 | 31.234 | 7 | −267916.62397 | 3.8076 4.8914 | 0.001 | 0.0014 |
| Our DFT code | r2scan+rvv10 (spin) | 500 | Tl16Fe2Sc2Br24Cl4 | 31.331 | 7 | −267916.37867 | 3.7563 4.8833 | 0.018 | 0.0019 |
| Our DFT code | r2scan+rvv10 (spin) | 500 | Tl16Fe2Sc2Br24Cl4 | 31.357 | 7 | −267916.37841 | 3.7457 4.8758 | 0.000 | 0.0009 |
| Our DFT code | r2scan+rvv10 (spin) | 500 | Tl16Fe2Sc2Br24Cl4 | 31.478 | 7 | −267916.06044 | 3.6926 4.8655 | 0.010 | 0.0015 |
| Our DFT code | r2scan+rvv10 (spin) | 500 | Tl16Fe2Sc2Br24Cl4 | 31.482 | 7 | −267916.05859 | 3.6912 4.8643 | 0.001 | 0.0015 |
| Our DFT code | r2scan+rvv10 (spin) | 500 | Tl16Fe2Sc2Br24Cl4 | 31.607 | 7 | −267915.75488 | 3.6999 4.8500 | 0.016 | 0.0013 |
| Our DFT code | r2scan+rvv10 (spin) | 500 | Tl16Fe2Sc2Br24Cl4 | 31.683 | 7 | −267915.78055 | 3.7004 4.8049 | −0.035 | 0.0026 |
| Our DFT code | r2scan+rvv10 (spin) | 500 | Tl16Fe2Sc2Br24Cl4 | 31.622 | 7 | −267915.78210 | 3.7157 4.8281 | −0.005 | 0.0011 |
| Our DFT code | r2scan+rvv10 (spin) | 500 | Tl16Fe2Sc2Br24Cl4 | 31.615 | 7 | −267915.78214 | 3.7188 4.8304 | −0.001 | 0.0009 |
| Our DFT code | r2scan+rvv10 (spin) | 500 | Tl16Fe2Sc2Br24Cl4 | 31.420 | 7 | −267916.22733 | 3.7049 4.8697 | −0.001 | 0.0009 |
| Our DFT code | r2scan+rvv10 (spin) | 500 | Tl16Fe2Sc2Br24Cl4 | 31.419 | 7 | −267916.22741 | 3.7053 4.8702 | −0.000 | 0.0017 |
| Our DFT code | r2scan+rvv10 (spin) | 500 | Tl16Fe2Sc2Br24Cl4 | 31.545 | 7 | −267915.87638 | 3.6839 4.8586 | 0.015 | 0.0023 |
| Our DFT code | r2scan+rvv10 (spin) | 500 | Tl16Fe2Sc2Br24Cl4 | 31.555 | 7 | −267915.87505 | 3.6811 4.8561 | 0.007 | 0.0016 |
| Our DFT code | r2scan+rvv10 (spin) | 500 | Tl16Fe2Sc2Br24Cl4 | 31.568 | 7 | −267915.87522 | 3.6774 4.8520 | −0.001 | 0.0021 |
| Our DFT code | r2scan+rvv10 (spin) | 500 | Tl16Fe2Sc2Br24Cl4 | 31.525 | 7 | −267915.96765 | 3.6851 4.8579 | −0.004 | 0.0017 |
| Our DFT code | r2scan+rvv10 (spin) | 500 | Tl16Fe2Sc2Br24Cl4 | 31.520 | 7 | −267915.96764 | 3.6865 4.8601 | 0.000 | 0.0017 |
| Our DFT code | r2scan+rvv10 (spin) | 500 | Tl16Fe2Sc2Br24Cl4 | 31.610 | 7 | −267915.78931 | 3.6620 4.8489 | 0.048 | 0.0020 |
| Our DFT code | r2scan+rvv10 (spin) | 500 | Tl16Fe2Sc2Br24Cl4 | 31.696 | 7 | −267915.79526 | 3.6502 4.8185 | 0.021 | 0.0007 |
| Our DFT code | r2scan+rvv10 (spin) | 500 | Tl16Fe2Sc2Br24Cl4 | 31.789 | 7 | −267915.79892 | 3.6281 4.7834 | −0.019 | 0.0017 |
| Our DFT code | r2scan+rvv10 (spin) | 500 | Tl16Fe2Sc2Br24Cl4 | 31.746 | 7 | −267915.79789 | 3.6404 4.7995 | 0.002 | 0.0015 |
| Our DFT code | r2scan+rvv10 (spin) | 500 | Tl16Fe2Sc2Br24Cl4 | 31.751 | 7 | −267915.79829 | 3.6394 4.7974 | −0.000 | 0.0017 |
